# The removal of an element for F1-1: Cs6KTlZn6Au4Cl24

Its self-consistent runs, the preliminary ones and those for corrections included. Energies and band edges depend on the cutoff and k-points, and different programs and functionals share no zero
| Program | Functional | Cutoff (eV) | Cell | Å³/atom | k-points | Energy (eV) | Pressure (GPa) | Largest force (eV/Å) |
| --- | --- | --- | --- | --- | --- | --- | --- | --- |
| VASP | r2scan+rvv10 (spin) | 500 | Cs6Tl1Zn6Au4Cl24 | 32.512 | 4 | −654.78281 |  | 0.2844 |
| VASP | r2scan+rvv10 (spin) | 500 | Cs6Tl1Zn6Au4Cl24 | 30.626 | 4 | −654.69870 |  | 0.5182 |
| VASP | r2scan+rvv10 (spin) | 600 | Cs6Tl1Zn6Au4Cl24 | 30.019 | 6 | −655.34415 | 0.013 | 0.0357 |
| VASP | r2scan+rvv10 (spin) | 600 | Cs6Tl1Zn6Au4Cl24 | 30.019 | 20 | −655.34418 | 0.047 | 0.0357 |
| VASP | r2scan+rvv10 (spin) | 600 | Cs6Tl1Zn6Au4Cl24 | 29.916 | 7 | −655.34439 | 0.011 | 0.0138 |
| VASP | r2scan+rvv10 | 500 | Cs6Tl1Zn6Au4Cl24 | 29.916 | 7 | −655.11703 |  | 0.0942 |
| VASP | r2scan+rvv10 (spin) | 500 | Cs6Tl1Zn6Au4Cl24 | 29.916 | 7 | −655.28794 |  | 0.0256 |
| VASP | r2scan+rvv10 (spin) | 600 | Cs6Tl1Zn6Au4Cl24 | 29.916 | 10 | −655.34444 | 0.081 | 0.0138 |
| VASP | r2scan+rvv10 | 600 | Cs6Tl1Zn6Au4Cl24 | 29.929 | 7 | −655.17911 | 0.015 | 0.0109 |
| VASP | r2scan+rvv10 | 600 | Cs6Tl1Zn6Au4Cl24 | 29.970 | 10 | −655.17923 | 0.013 | 0.0142 |
| VASP | r2scan+rvv10 | 600 | Cs6Tl1Zn6Au4Cl24 | 29.970 | 26 | −655.17918 | 0.045 | 0.0143 |
| VASP | r2scan+rvv10 (spin) | 500 | Zn2Cl4 | 25.103 | 9 | −48.35465 |  | 0.0383 |
| VASP | r2scan+rvv10 | 600 | Zn2Cl4 | 23.560 | 6 | −48.38717 | 0.018 | 0.0022 |
| VASP | r2scan+rvv10 | 600 | Zn2Cl4 | 23.560 | 24 | −48.38867 | 0.075 | 0.0025 |
| VASP | r2scan+rvv10 (spin) | 500 | Cs2Au2Cl6 | 30.196 | 5 | −198.73638 |  | 0.2678 |
| VASP | r2scan+rvv10 | 600 | Cs2Au2Cl6 | 29.580 | 5 | −198.77892 | −0.001 | 0.0015 |
| VASP | r2scan+rvv10 | 600 | Cs2Au2Cl6 | 29.580 | 13 | −198.85752 | −0.034 | 0.1180 |
| VASP | r2scan+rvv10 | 600 | Cs2Au2Cl6 | 29.580 | 12 | −198.86251 | −0.042 | 0.1348 |
| VASP | r2scan+rvv10 (spin) | 500 | Cs2Zn2Cl6 | 27.883 | 6 | −122.31096 |  | 0.0456 |
| VASP | r2scan+rvv10 | 600 | Cs2Zn2Cl6 | 26.626 | 6 | −122.35594 | −0.039 | 0.0017 |
| VASP | r2scan+rvv10 | 600 | Cs2Zn2Cl6 | 26.626 | 15 | −122.35712 | 0.038 | 0.0005 |
| VASP | r2scan+rvv10 (spin) | 500 | Zn2Tl4Cl8 | 29.852 | 8 | −291.70946 |  | 0.0364 |
| VASP | r2scan+rvv10 | 600 | Zn2Tl4Cl8 | 27.690 | 6 | −291.87777 | 0.032 | 0.0047 |
| VASP | r2scan+rvv10 | 600 | Zn2Tl4Cl8 | 27.720 | 6 | −291.87787 | −0.008 | 0.0012 |
| VASP | r2scan+rvv10 | 600 | Zn2Tl4Cl8 | 27.720 | 22 | −291.87077 | 0.061 | 0.0032 |
| VASP | r2scan+rvv10 (spin) | 600 | Cs6Tl1Zn6Au4Cl24 | 29.916 | 10 | −655.34443 | 0.094 | 0.0140 |
